# Phonons of BaZnBr4 in DFT: BaEuZnBr6

Calculated with VASP (r²SCAN+rVV10) and phonopy.

## The displacements

| Run | Atom | Displacement (Å) | Energy above the undisplaced cell (meV) | Restoring force over displacement (eV/Å²) | Electronic steps |
| --- | --- | --- | --- | --- | --- |
| 1 | Zn 1 | 0.0120 0.0000 0.0160 | 1.25 | 6.531 | 11 |
| 2 | Zn 1 | 0.0120 0.0160 0.0000 | 1.70 | 8.513 | 11 |
| 3 | Br 9 | 0.0120 0.0000 0.0160 | 0.61 | 1.720 | 11 |
| 4 | Br 9 | 0.0120 0.0000 −0.0160 | 0.97 | 6.309 | 12 |
| 5 | Br 9 | 0.0120 0.0160 0.0000 | 0.69 | 4.624 | 11 |
| 6 | Br 25 | 0.0120 0.0000 0.0160 | 0.71 | 3.713 | 9 |
| 7 | Br 25 | 0.0120 0.0000 −0.0160 | 0.11 | 3.475 | 9 |
| 8 | Br 25 | 0.0120 0.0160 0.0000 | 0.45 | 2.560 | 11 |
| 9 | Ba 41 | 0.0120 0.0000 0.0160 | 0.28 | 3.588 | 11 |
| 10 | Ba 41 | 0.0120 0.0160 0.0000 | 0.35 | 3.916 | 9 |
| 11 | Zn 1 | −0.0120 0.0000 −0.0160 | 1.40 | 6.580 | 11 |
| 12 | Br 9 | −0.0120 0.0000 −0.0160 | 0.09 | 1.779 | 11 |
| 13 | Br 9 | −0.0120 0.0000 0.0160 | 1.45 | 5.872 | 11 |
| 14 | Br 9 | −0.0120 −0.0160 0.0000 | 1.15 | 4.580 | 11 |
| 15 | Br 25 | −0.0120 0.0000 −0.0160 | 0.78 | 3.734 | 12 |
| 16 | Br 25 | −0.0120 0.0000 0.0160 | 1.25 | 3.374 | 9 |
| 17 | Br 25 | −0.0120 −0.0160 0.0000 | 0.58 | 2.610 | 11 |
| 18 | Ba 41 | −0.0120 0.0000 −0.0160 | 1.15 | 3.583 | 10 |
| 19 | Ba 41 | −0.0120 −0.0160 0.0000 | 1.22 | 3.939 | 10 |
| 20 | Zn 1 | −0.0120 −0.0160 0.0000 | 1.70 | 8.514 | 11 |

## The run that the report quotes

```
DAV:   5    -0.790347546477E+03   -0.42194E-03   -0.78750E-03   768   0.815E-01    0.108E-01
DAV:   6    -0.790347582733E+03   -0.36256E-04   -0.15424E-03   816   0.484E-01    0.350E-02
DAV:   7    -0.790347472700E+03    0.11003E-03   -0.29948E-04   792   0.214E-01    0.167E-02
DAV:   8    -0.790347487884E+03   -0.15185E-04   -0.64988E-05   736   0.103E-01    0.720E-03
DAV:   9    -0.790347484699E+03    0.31850E-05   -0.95769E-06   424   0.566E-02    0.264E-03
DAV:  10    -0.790347481923E+03    0.27763E-05   -0.35807E-06   416   0.227E-02    0.134E-03
DAV:  11    -0.790347481456E+03    0.46748E-06   -0.19103E-06   376   0.143E-02
   1 F= -.79034748E+03 E0= -.79034748E+03  d E =-.269053E-19
```

```
  FREE ENERGIE OF THE ION-ELECTRON SYSTEM (eV)
  ---------------------------------------------------
  free  energy   TOTEN  =      -790.34748146 eV

  energy  without entropy=     -790.34748146  energy(sigma->0) =     -790.34748146
 POSITION                                       TOTAL-FORCE (eV/Angst)
 -----------------------------------------------------------------------------------
      9.50220      5.05635      3.28986         0.106882      0.132681      0.001164
      9.51420      5.07234     -6.80995        -0.001807      0.000079      0.005132
      1.90284      0.00000      1.76004         0.000552     -0.002332     -0.004521
      9.51420      0.00000      1.76004         0.000550     -0.002341     -0.005678
     13.31988      5.07234      6.80995        -0.001587      0.002134     -0.006485
     13.31988      5.07234     -3.28986        -0.001524      0.002155     -0.003799
     13.31988      0.00000     -1.76004        -0.003872      0.000781      0.005043
      5.70852      0.00000     -1.76004         0.001156     -0.000910      0.005060
     15.20957      9.71680      3.18073        -0.003301      0.015130     -0.011680
     15.20957      9.71680     -6.91907        -0.005657      0.012867     -0.012414
     15.20957      5.50024      1.86917        -0.003234     -0.013240      0.012277
      7.59821      5.50024      1.86917        -0.026372     -0.010769     -0.006841
     11.43018      0.42789      3.18073         0.003366     -0.012518     -0.011553
      3.81882      0.42789      3.18073         0.005748     -0.010379     -0.012381
     11.43018      4.64445      1.86917        -0.017317      0.014528      0.030951
     11.43018      4.64445     -8.23063         0.006133      0.012592      0.011818
      7.62450      0.42789      6.91907         0.006530     -0.011201      0.010497
      7.62450      0.42789     -3.18073         0.003863     -0.011962      0.012451
     15.23586      4.64445     -1.86917         0.005123      0.011298     -0.013293
      7.62450      4.64445     -1.86917         0.004964      0.012534     -0.011301
     19.01525      9.71680     -3.18073        -0.002769      0.014219      0.013353
     11.40389      9.71680     -3.18073        -0.004989      0.013595      0.011671
     11.40389      5.50024      8.23063        -0.004260     -0.014557     -0.011028
     11.40389      5.50024     -1.86917        -0.004277     -0.013244     -0.012909
      5.03113      1.91601     -0.48535         0.022966     -0.007675     -0.013048
     12.64249      1.91601     -0.48535         0.023519     -0.009319     -0.013920
     12.64249      3.15634      5.53525         0.021868      0.007610      0.014067
     12.64249      3.15634     -4.56456         0.024905      0.008654      0.011458
     13.99727      8.22868      9.61446        -0.022821      0.007342     -0.012850
     13.99727      8.22868     -0.48535        -0.023494      0.009379     -0.013988
     13.99727      6.98835      5.53525        -0.021434     -0.009401      0.014965
     13.99727      6.98835     -4.56456        -0.024241     -0.010468      0.012385
     10.19159      8.22868      0.48535        -0.024440      0.009675      0.011767
     17.80295      8.22868      0.48535        -0.022883      0.009102      0.014618
     10.19159      6.98835      4.56456        -0.046866     -0.072468     -0.050702
     10.19159      6.98835     -5.53525        -0.022702     -0.008712     -0.013633
      8.83681      1.91601      0.48535         0.022026     -0.007199      0.015204
      8.83681      1.91601     -9.61446         0.023655     -0.007723      0.012252
      8.83681      3.15634      4.56456        -0.001968     -0.059893      0.028714
      8.83681      3.15634     -5.53525         0.023466      0.009181     -0.012803
     16.55564      7.60852     -2.52495         0.041639     -0.000676     -0.008438
      8.94428      7.60852     -2.52495         0.037247     -0.001024      0.000144
     10.08411      2.53617      7.57485        -0.032339     -0.000025      0.008108
     10.08411      2.53617     -2.52495        -0.036737     -0.000503     -0.000481
     13.88979      2.53617      2.52495        -0.038939      0.003160     -0.001055
      6.27843      2.53617      2.52495        -0.047694     -0.006023     -0.004725
     12.74996      7.60852      2.52495         0.026318     -0.006599      0.005024
     12.74996      7.60852     -7.57485         0.035045      0.002465      0.001403
 -----------------------------------------------------------------------------------
    total drift:                                0.001166      0.000214      0.000088
```

## Frequencies at the wave vectors that the supercell holds, in THz

(0.500, 0.500, 0.500): 0.89 0.89 0.89 0.89 1.12 1.12 1.16 1.16 1.25 1.25 1.30 1.30 1.30 1.30 1.45 1.45 1.64 1.64 1.67 1.67 1.81 1.81 1.82 1.82 2.08 2.08 2.28 2.28 2.48 2.48 2.55 2.55 2.56 2.56 2.58 2.58 2.70 2.70 2.79 2.79 3.13 3.13 3.15 3.15 3.18 3.18 3.38 3.38 3.44 3.44 3.47 3.47 3.67 3.67 3.81 3.81 5.27 5.27 5.42 5.42 5.97 5.97 6.07 6.07 6.10 6.10 6.43 6.43 6.85 6.85 7.11 7.11

Further known sources of error: the phonons' missing dipole–dipole term.
